# A pull to the peak of the stress for S267: BaEuZnBr6

Its self-consistent runs, the preliminary ones and those for corrections included. Energies and band edges depend on the cutoff and k-points, and different programs and functionals share no zero. A gap that is reported also takes in k-points off these meshes
| Program | Functional | Cutoff (eV) | Cell | Å³/atom | k-points | Energy (eV) | Band edges on its mesh (eV) | Pressure (GPa) | Largest force (eV/Å) |
| --- | --- | --- | --- | --- | --- | --- | --- | --- | --- |
| Our DFT code | r2scan+rvv10 (spin) | 500 | Ba2Eu2Zn2Br12 | 32.794 | 10 | −69661.83986 | 6.1262 7.2660 | −0.035 | 0.0204 |
| Our DFT code | r2scan+rvv10 (spin) | 500 | Ba2Eu2Zn2Br12 | 32.750 | 10 | −69661.84006 | 6.1344 7.2849 | 0.001 | 0.0085 |
| Our DFT code | r2scan+rvv10 (spin) | 500 | Ba2Eu2Zn2Br12 | 32.750 | 38 | −69661.84056 | 6.1350 7.2848 | 0.001 | 0.0084 |
| Our DFT code | r2scan+rvv10 (spin) | 500 | Ba2Eu2Zn2Br12 | 32.893 | 18 | −69661.83584 | 6.0885 7.2535 | −0.085 | 0.0012 |
| Our DFT code | r2scan+rvv10 (spin) | 500 | Ba2Eu2Zn2Br12 | 33.223 | 18 | −69661.82865 | 5.9683 7.1365 | −0.338 | 0.0020 |
| Our DFT code | r2scan+rvv10 (spin) | 500 | Ba2Eu2Zn2Br12 | 33.223 | 18 | −69661.82913 | 5.9785 7.1232 | −0.310 | 0.0016 |
| Our DFT code | r2scan+rvv10 (spin) | 500 | Ba2Eu2Zn2Br12 | 32.891 | 18 | −69661.83309 | 6.0905 7.2556 | −0.112 | 0.0007 |
| Our DFT code | r2scan+rvv10 (spin) | 500 | Ba2Eu2Zn2Br12 | 32.891 | 18 | −69661.83251 | 6.0868 7.2539 | −0.066 | 0.0017 |
| Our DFT code | r2scan+rvv10 (spin) | 500 | Ba2Eu2Zn2Br12 | 32.891 | 18 | −69661.83318 | 6.0939 7.2545 | −0.086 | 0.0022 |
| Our DFT code | r2scan+rvv10 (spin) | 500 | Ba2Eu2Zn2Br12 | 32.885 | 18 | −69661.83600 | 6.0912 7.2578 | −0.087 | 0.0007 |
| Our DFT code | r2scan+rvv10 (spin) | 500 | Ba2Eu2Zn2Br12 | 33.269 | 18 | −69661.77020 | 5.9676 7.1767 | −0.310 | 0.0018 |
| Our DFT code | r2scan+rvv10 (spin) | 500 | Ba2Eu2Zn2Br12 | 33.253 | 18 | −69661.77073 | 5.9736 7.1838 | −0.301 | 0.0011 |
| Our DFT code | r2scan+rvv10 (spin) | 500 | Ba2Eu2Zn2Br12 | 33.245 | 18 | −69661.77075 | 5.9768 7.1871 | −0.295 | 0.0012 |
| Our DFT code | r2scan+rvv10 (spin) | 500 | Ba2Eu2Zn2Br12 | 33.675 | 18 | −69661.62092 | 5.8445 7.0848 | −0.459 | 0.0007 |
| Our DFT code | r2scan+rvv10 (spin) | 500 | Ba2Eu2Zn2Br12 | 33.626 | 18 | −69661.62855 | 5.8608 7.0960 | −0.423 | 0.0028 |
| Our DFT code | r2scan+rvv10 (spin) | 500 | Ba2Eu2Zn2Br12 | 33.592 | 18 | −69661.63006 | 5.8714 7.1025 | −0.394 | 0.0016 |
| Our DFT code | r2scan+rvv10 (spin) | 500 | Ba2Eu2Zn2Br12 | 33.866 | 18 | −69661.42968 | 5.7929 7.0054 | −0.487 | 0.0019 |
| Our DFT code | r2scan+rvv10 (spin) | 500 | Ba2Eu2Zn2Br12 | 34.020 | 18 | −69661.43456 | 5.7508 6.9522 | −0.528 | 0.0015 |
| Our DFT code | r2scan+rvv10 (spin) | 500 | Ba2Eu2Zn2Br12 | 34.089 | 18 | −69661.43486 | 5.7315 6.9271 | −0.540 | 0.0009 |
| Our DFT code | r2scan+rvv10 (spin) | 500 | Ba2Eu2Zn2Br12 | 34.535 | 18 | −69661.27481 | 5.5545 6.7254 | −0.572 | 0.0009 |
| Our DFT code | r2scan+rvv10 (spin) | 500 | Ba2Eu2Zn2Br12 | 34.263 | 18 | −69661.42292 | 5.6476 6.7696 | −0.443 | 0.0024 |
| Our DFT code | r2scan+rvv10 (spin) | 500 | Ba2Eu2Zn2Br12 | 33.640 | 18 | −69661.48375 | 5.8664 6.9362 | −0.104 | 0.0013 |
| Our DFT code | r2scan+rvv10 (spin) | 500 | Ba2Eu2Zn2Br12 | 33.657 | 18 | −69661.48552 | 5.8757 6.9135 | −0.109 | 0.0007 |
| Our DFT code | r2scan+rvv10 (spin) | 500 | Ba2Eu2Zn2Br12 | 33.598 | 18 | −69661.48663 | 5.8897 6.9404 | −0.079 | 0.0009 |
| Our DFT code | r2scan+rvv10 (spin) | 500 | Ba2Eu2Zn2Br12 | 33.847 | 18 | −69661.53960 | 5.7985 7.0143 | −0.472 | 0.0014 |
| Our DFT code | r2scan+rvv10 (spin) | 500 | Ba2Eu2Zn2Br12 | 34.318 | 18 | −69661.32913 | 5.6326 6.8339 | −0.672 | 0.0024 |
| Our DFT code | r2scan+rvv10 (spin) | 500 | Ba2Eu2Zn2Br12 | 34.287 | 18 | −69661.39927 | 5.6553 6.7792 | −0.460 | 0.0016 |
| Our DFT code | r2scan+rvv10 (spin) | 500 | Ba2Eu2Zn2Br12 | 34.134 | 18 | −69661.42887 | 5.7160 6.7635 | −0.324 | 0.0022 |
| Our DFT code | r2scan+rvv10 (spin) | 500 | Ba2Eu2Zn2Br12 | 33.897 | 18 | −69661.44815 | 5.7920 6.8473 | −0.190 | 0.0017 |
| Our DFT code | r2scan+rvv10 (spin) | 500 | Ba2Eu2Zn2Br12 | 33.249 | 18 | −69661.49009 | 6.0058 7.0667 | 0.176 | 0.0013 |
| Our DFT code | r2scan+rvv10 (spin) | 500 | Ba2Eu2Zn2Br12 | 33.402 | 18 | −69661.49577 | 5.9553 7.0162 | 0.056 | 0.0017 |
| Our DFT code | r2scan+rvv10 (spin) | 500 | Ba2Eu2Zn2Br12 | 33.518 | 18 | −69661.49664 | 5.9166 6.9777 | −0.020 | 0.0009 |
| Our DFT code | r2scan+rvv10 (spin) | 500 | Ba2Eu2Zn2Br12 | 33.537 | 18 | −69661.49664 | 5.9103 6.9711 | −0.032 | 0.0011 |
| Our DFT code | r2scan+rvv10 (spin) | 500 | Ba2Eu2Zn2Br12 | 33.970 | 18 | −69661.48867 | 5.7647 6.9709 | −0.507 | 0.0012 |
| Our DFT code | r2scan+rvv10 (spin) | 500 | Ba2Eu2Zn2Br12 | 34.205 | 18 | −69661.37969 | 5.6948 6.8828 | −0.584 | 0.0012 |
| Our DFT code | r2scan+rvv10 (spin) | 500 | Ba2Eu2Zn2Br12 | 34.227 | 18 | −69661.39089 | 5.6585 6.8553 | −0.629 | 0.0021 |
| Our DFT code | r2scan+rvv10 (spin) | 500 | Ba2Eu2Zn2Br12 | 34.222 | 18 | −69661.42192 | 5.6906 6.7977 | −0.457 | 0.0012 |
| Our DFT code | r2scan+rvv10 (spin) | 500 | Ba2Eu2Zn2Br12 | 33.821 | 18 | −69661.45819 | 5.8207 6.8551 | −0.160 | 0.0011 |
| Our DFT code | r2scan+rvv10 (spin) | 500 | Ba2Eu2Zn2Br12 | 33.350 | 18 | −69661.48626 | 5.9695 7.0208 | 0.114 | 0.0029 |
| Our DFT code | r2scan+rvv10 (spin) | 500 | Ba2Eu2Zn2Br12 | 33.506 | 18 | −69661.49800 | 5.9156 6.9957 | −0.015 | 0.0014 |
| Our DFT code | r2scan+rvv10 (spin) | 500 | Ba2Eu2Zn2Br12 | 33.513 | 18 | −69661.49894 | 5.9185 6.9831 | −0.018 | 0.0009 |
| Our DFT code | r2scan+rvv10 (spin) | 500 | Ba2Eu2Zn2Br12 | 33.516 | 18 | −69661.49899 | 5.9156 6.9840 | −0.019 | 0.0020 |
